# Charges and bonding: Li2Pb3XeO9, polymorph S74 (part 1 of 2)

The nominal charges in Li2Pb3XeO9 are Li +1, Pb +4, Xe +4 and O -2.

It is one ordered structure, in space group P1.

Bader's analysis divides space at the surfaces across which the electron density has no gradient, so that each nucleus has a basin. The basins were found in the density of all electrons, rebuilt from the projector-augmented waves, with the weights of Yu and Trinkle in critic2. The smooth valence density was then added up in them, since a grid can't resolve the cusps at the nuclei.

The cell has 60 atoms, and these vectors in Å, which fix the axes x, y and z and all fractional coordinates: a₁ = (6.7444, 0.0027, 0.0162); a₂ = (-0.1050, 10.2149, -0.0557); a₃ = (-0.9486, -1.8316, 15.9682). The density is that of r²SCAN+rVV10 in VASP at 600 eV, on a 4×3×2 mesh of k-points, and is tabulated on a grid of 120×180×270 points. No Hubbard U is added. The spins are in the lowest collinear order that was found for a cell of 60 atoms, with opposed sublattices.

```
       N       E                     dE             d eps       ncg     rms          rms(c)
DAV:   1     0.101479348519E+05    0.10148E+05   -0.21673E+05 18720   0.245E+03
DAV:   2     0.192211898088E+04   -0.82258E+04   -0.77968E+04 18688   0.990E+02
DAV:   3    -0.565727274533E+03   -0.24878E+04   -0.23126E+04 21296   0.607E+02
DAV:   4    -0.119861619433E+04   -0.63289E+03   -0.60823E+03 29800   0.331E+02
DAV:   5    -0.125022902794E+04   -0.51613E+02   -0.48714E+02 29112   0.102E+02
DAV:   6    -0.125339842552E+04   -0.31694E+01   -0.30370E+01 29856   0.251E+01    0.482E+01
DAV:   7    -0.107119442199E+04    0.18220E+03   -0.63129E+01 27288   0.673E+01    0.301E+01
DAV:   8    -0.106195358958E+04    0.92408E+01   -0.45374E+01 29776   0.312E+01    0.206E+01
DAV:   9    -0.106071046103E+04    0.12431E+01   -0.92817E+00 30216   0.133E+01    0.164E+01
DAV:  10    -0.105918875191E+04    0.15217E+01   -0.54499E+00 28472   0.135E+01    0.324E+00
DAV:  11    -0.105920157516E+04   -0.12823E-01   -0.15826E+00 27288   0.636E+00    0.262E+00
DAV:  12    -0.105908537855E+04    0.11620E+00   -0.30832E-01 29416   0.277E+00    0.132E+00
DAV:  13    -0.105901460942E+04    0.70769E-01   -0.55310E-02 28392   0.154E+00    0.123E+00
DAV:  14    -0.105885982128E+04    0.15479E+00   -0.20630E-01 27912   0.292E+00    0.640E-01
DAV:  15    -0.105882570772E+04    0.34114E-01   -0.11282E-01 28480   0.169E+00    0.575E-01
DAV:  16    -0.105880960735E+04    0.16100E-01   -0.36055E-02 29424   0.111E+00    0.380E-01
DAV:  17    -0.105880157832E+04    0.80290E-02   -0.15388E-02 27424   0.757E-01    0.280E-01
DAV:  18    -0.105879928124E+04    0.22971E-02   -0.11825E-02 27624   0.639E-01    0.155E-01
DAV:  19    -0.105879904584E+04    0.23540E-03   -0.45491E-03 26848   0.348E-01    0.124E-01
DAV:  20    -0.105879909091E+04   -0.45074E-04   -0.11226E-03 24608   0.174E-01    0.801E-02
DAV:  21    -0.105879908423E+04    0.66875E-05   -0.58268E-04 23848   0.159E-01    0.518E-02
DAV:  22    -0.105879905831E+04    0.25914E-04   -0.39863E-04 23800   0.112E-01    0.264E-02
DAV:  23    -0.105879905588E+04    0.24374E-05   -0.10290E-04 19032   0.542E-02
   1 F= -.10587991E+04 E0= -.10587991E+04  d E =-.117333E-08  mag=     3.9997
```

This is critic2's table, with the atoms in order of atomic number. Volumes are in bohr³, each of 0.14818 Å³. The last column has the valence electrons in each basin, and the columns cp, ncp and mult, which label the sites, aren't used. Nor are Pop and Lap, the sums of the whole density and its Laplacian, which the cusps spoil.

```
* Integrated atomic properties
# Integrable properties 1 to 4
# Id   cp   ncp   Name  Z   mult     Volume            Pop             Lap          electrons
  1    1    1      Li   3   --   1.99833512E+01  2.11284463E+00  3.65933054E-02  2.11347091E+00
  2    2    2      Li   3   --   2.01157099E+01  2.11580490E+00 -3.86854690E-01  2.11633364E+00
  3    3    3      Li   3   --   2.19497879E+01  2.10332183E+00 -6.55699434E-03  2.10396192E+00
  4    4    4      Li   3   --   2.06882653E+01  2.11208861E+00  2.17160565E-01  2.11258033E+00
  5    5    5      Li   3   --   2.20407370E+01  2.10733059E+00  7.51288767E-01  2.10759825E+00
  6    6    6      Li   3   --   2.40527127E+01  2.09920943E+00  1.54112655E-01  2.09937414E+00
  7    7    7      Li   3   --   2.29729647E+01  2.09922371E+00  8.07796431E-03  2.09960078E+00
  8    8    8      Li   3   --   2.29615002E+01  2.09954222E+00 -2.52158310E-03  2.09894692E+00
  9    9    9      O    8   --   1.15672051E+02  9.19506319E+00  4.32901633E-02  7.17494374E+00
  10   10   10     O    8   --   9.88949676E+01  9.18566902E+00 -7.54335277E-01  7.17089820E+00
  11   11   11     O    8   --   9.59863420E+01  9.11313230E+00  8.26469541E-01  7.12089763E+00
  12   12   12     O    8   --   9.30951637E+01  9.16925422E+00  2.29550723E-01  7.15353068E+00
  13   13   13     O    8   --   1.05490918E+02  9.19783843E+00  2.34157717E-01  7.21487747E+00
  14   14   14     O    8   --   1.21157230E+02  9.23211355E+00  6.00023705E-01  7.25261631E+00
  15   15   15     O    8   --   1.19113695E+02  8.00096082E+00 -4.57642147E-01  6.02225613E+00
  16   16   16     O    8   --   1.33317291E+02  7.98536907E+00  1.85204554E-02  6.01127955E+00
  17   17   17     O    8   --   1.13470917E+02  8.04504614E+00 -3.04102495E-02  6.01574455E+00
  18   18   18     O    8   --   1.06592211E+02  9.19752980E+00  2.36733687E-01  7.22703206E+00
  19   19   19     O    8   --   1.11387024E+02  9.29711638E+00 -6.37419793E-02  7.23284601E+00
  20   20   20     O    8   --   1.02726571E+02  9.25396878E+00 -2.10111269E+00  7.23485698E+00
  21   21   21     O    8   --   9.17967542E+01  9.13429760E+00 -1.34618196E-01  7.15966837E+00
  22   22   22     O    8   --   1.06366230E+02  9.22188695E+00 -3.56726542E-02  7.20978088E+00
  23   23   23     O    8   --   1.36321876E+02  9.20988387E+00 -6.39625794E-01  7.23326680E+00
  24   24   24     O    8   --   1.12446628E+02  8.03136931E+00  4.62291896E-02  6.04873421E+00
  25   25   25     O    8   --   1.37822055E+02  8.01168021E+00 -8.21500420E-02  5.99267327E+00
  26   26   26     O    8   --   1.16558283E+02  8.05548100E+00  1.67714701E-01  6.07316204E+00
  27   27   27     O    8   --   1.18043272E+02  9.14316049E+00  7.36761625E-01  7.14862108E+00
  28   28   28     O    8   --   9.46252068E+01  9.12735368E+00  1.23027434E+00  7.12580583E+00
  29   29   29     O    8   --   9.68272224E+01  9.08273294E+00 -1.24245808E+00  7.10726192E+00
  30   30   30     O    8   --   9.73844410E+01  9.20166674E+00 -1.04851528E+00  7.19431629E+00
  31   31   31     O    8   --   1.16288639E+02  9.22367851E+00 -5.72413017E-01  7.23038444E+00
  32   32   32     O    8   --   1.27266769E+02  9.24962656E+00 -2.28120709E-01  7.24907416E+00
  33   33   33     O    8   --   1.18622326E+02  8.05886374E+00 -2.36234177E-02  6.07775478E+00
  34   34   34     O    8   --   1.15461776E+02  8.10664735E+00 -1.74805113E-01  6.10330672E+00
  35   35   35     O    8   --   1.06733417E+02  8.04419692E+00  1.23090821E-01  6.05245857E+00
  36   36   36     O    8   --   1.10328336E+02  9.23325350E+00 -8.34715039E-01  7.20887340E+00
  37   37   37     O    8   --   9.80824117E+01  9.14389411E+00 -2.01963274E-01  7.11789941E+00
  38   38   38     O    8   --   9.95740872E+01  9.19166686E+00  1.39534958E-01  7.17942506E+00
  39   39   39     O    8   --   9.30787965E+01  9.16642474E+00 -4.79928714E-02  7.16474034E+00
  40   40   40     O    8   --   1.11660724E+02  9.14830698E+00  4.37287736E-01  7.15250760E+00
  41   41   41     O    8   --   1.26237229E+02  9.25047494E+00  1.84633511E+00  7.24971035E+00
  42   42   42     O    8   --   1.09419560E+02  8.06532661E+00 -4.06810164E-01  6.06795911E+00
  43   43   43     O    8   --   1.19371147E+02  8.01737607E+00  1.51565490E-02  6.03037663E+00
  44   44   44     O    8   --   1.15659927E+02  8.02345599E+00 -1.26520689E-01  6.00657442E+00
  45   45   45     Xe   54  --   3.96408492E+02  5.56412394E+01 -2.63428285E-01  7.97624452E+00
  46   46   46     Xe   54  --   4.02176814E+02  5.24098357E+01  1.21128048E-01  7.99236126E+00
  47   47   47     Xe   54  --   3.93384534E+02  5.30488550E+01 -2.64657562E-01  7.99320310E+00
  48   48   48     Xe   54  --   4.05265228E+02  5.24648355E+01  6.52772992E-01  7.98518207E+00
  49   49   49     Pb   82  --   9.56672476E+01  7.64452971E+01 -3.25882650E-01  1.39020278E+01
  50   50   50     Pb   82  --   9.70727474E+01  7.57548988E+01  1.19899823E-01  1.39135885E+01
  51   51   51     Pb   82  --   1.12602242E+02  7.84971564E+01  1.04962089E+00  1.40043523E+01
  52   52   52     Pb   82  --   9.89788483E+01  7.47622652E+01 -2.93776831E-02  1.38858504E+01
  53   53   53     Pb   82  --   9.86985346E+01  8.25928436E+01  5.34981430E-01  1.39344537E+01
  54   54   54     Pb   82  --   2.59290195E+02  7.68153607E+01  3.51086454E-01  1.47862492E+01
  55   55   55     Pb   82  --   2.34223726E+02  7.77921732E+01  4.96398542E-01  1.47703991E+01
  56   56   56     Pb   82  --   9.85177086E+01  8.10900678E+01 -8.15987594E-01  1.39230679E+01
  57   57   57     Pb   82  --   1.99758012E+02  8.52832296E+01 -5.28017462E-01  1.46839644E+01
  58   58   58     Pb   82  --   9.52457397E+01  7.92845107E+01 -1.82358734E-01  1.38990628E+01
  59   59   59     Pb   82  --   9.75170404E+01  8.63565015E+01  5.07511370E-01  1.39299458E+01
  60   60   60     Pb   82  --   1.67907514E+02  7.62769885E+01  8.11261000E-02  1.45520670E+01
------------------------------------------------------------------------------------------------
  Sum                            7.42036115E+03  1.49838119E+03 -2.71719452E-11  4.64000002E+02
```

critic2 took 31.4 s, reading the grids included, with 16 threads (AMD EPYC).

The basins hold 464.000 of the cell's 464 valence electrons, and fill 1099.58 of its 1099.58 Å³. An atom's charge is the valence count that the calculation gives it, less the electrons N in its basin. Its radius is that of a sphere of the basin's volume.

The moments are sums of VASP's spin density in soft-edged spheres round the atoms, as large as can be without overlapping (radii O 0.55 Å). They miss the spin between the spheres, so they can lie below VASP's projected moments.

| Site | Atoms | Fractional position | Valence | N | Charge (e) | Volume (Å³) | Radius (Å) | Moment in a sphere (μB) |
| --- | --- | --- | --- | --- | --- | --- | --- | --- |
| Li1 | 1 | 0.936 0.420 0.665 | 3 | 2.114 | +0.886 | 2.96 | 0.89 | 0.00 |
| Li2 | 1 | 0.427 0.331 0.539 | 3 | 2.116 | +0.884 | 2.98 | 0.89 | 0.00 |
| Li3 | 1 | 0.688 0.453 0.902 | 3 | 2.104 | +0.896 | 3.25 | 0.92 | 0.00 |
| Li4 | 1 | 0.430 0.831 0.540 | 3 | 2.113 | +0.887 | 3.07 | 0.90 | 0.00 |
| Li5 | 1 | 0.723 0.609 0.793 | 3 | 2.108 | +0.892 | 3.27 | 0.92 | 0.00 |
| Li6 | 1 | 0.926 0.313 0.490 | 3 | 2.099 | +0.901 | 3.56 | 0.95 | 0.00 |
| Li7 | 1 | 0.768 0.959 0.890 | 3 | 2.100 | +0.900 | 3.40 | 0.93 | 0.00 |
| Li8 | 1 | 0.924 0.812 0.512 | 3 | 2.099 | +0.901 | 3.40 | 0.93 | 0.00 |
| Pb1 | 1 | 0.446 0.390 0.744 | 16 | 13.902 | +2.098 | 14.18 | 1.50 | 0.00 |
| Pb2 | 1 | 0.688 0.111 0.590 | 16 | 13.914 | +2.086 | 14.38 | 1.51 | 0.00 |
| Pb3 | 1 | 0.927 0.250 0.801 | 16 | 14.004 | +1.996 | 16.69 | 1.59 | 0.00 |
| Pb4 | 1 | 0.469 0.882 0.754 | 16 | 13.886 | +2.114 | 14.67 | 1.52 | 0.00 |
| Pb5 | 1 | 0.686 0.606 0.586 | 16 | 13.934 | +2.066 | 14.63 | 1.52 | 0.00 |
| Pb6 | 1 | 0.387 0.615 0.410 | 16 | 14.786 | +1.214 | 38.42 | 2.09 | 0.00 |
| Pb7 | 1 | 0.411 0.119 0.411 | 16 | 14.770 | +1.230 | 34.71 | 2.02 | 0.00 |
| Pb8 | 1 | 0.178 0.111 0.593 | 16 | 13.923 | +2.077 | 14.60 | 1.52 | 0.00 |
| Pb9 | 1 | 0.391 0.185 0.911 | 16 | 14.684 | +1.316 | 29.60 | 1.92 | 0.00 |
| Pb10 | 1 | 0.964 0.900 0.738 | 16 | 13.899 | +2.101 | 14.11 | 1.50 | 0.00 |
| Pb11 | 1 | 0.183 0.617 0.599 | 16 | 13.930 | +2.070 | 14.45 | 1.51 | 0.00 |
| Pb12 | 1 | 0.178 0.610 0.857 | 16 | 14.552 | +1.448 | 24.88 | 1.81 | +0.01 |
| Xe1 | 1 | 0.435 0.818 0.182 | 8 | 7.976 | +0.024 | 58.74 | 2.41 | 0.00 |
| Xe2 | 1 | 0.829 0.384 0.316 | 8 | 7.992 | +0.008 | 59.60 | 2.42 | 0.00 |
| Xe3 | 1 | 0.933 0.921 0.325 | 8 | 7.993 | +0.007 | 58.29 | 2.41 | 0.00 |
| Xe4 | 1 | 0.300 0.242 0.170 | 8 | 7.985 | +0.015 | 60.05 | 2.43 | 0.00 |
| O1 | 1 | 0.500 0.996 0.870 | 6 | 7.175 | -1.175 | 17.14 | 1.60 | 0.00 |
| O2 | 1 | 0.627 0.278 0.836 | 6 | 7.171 | -1.171 | 14.65 | 1.52 | +0.01 |
| O3 | 1 | 0.691 0.997 0.694 | 6 | 7.121 | -1.121 | 14.22 | 1.50 | 0.00 |
| O4 | 1 | 0.439 0.240 0.640 | 6 | 7.154 | -1.154 | 13.80 | 1.49 | 0.00 |
| O5 | 1 | 0.412 0.506 0.524 | 6 | 7.215 | -1.215 | 15.63 | 1.55 | 0.00 |
| O6 | 1 | 0.654 0.231 0.490 | 6 | 7.253 | -1.253 | 17.95 | 1.62 | 0.00 |
| O7 | 1 | 0.062 0.580 0.190 | 6 | 6.022 | -0.022 | 17.65 | 1.62 | +0.58 |
| O8 | 1 | 0.938 0.641 0.155 | 6 | 6.011 | -0.011 | 19.76 | 1.68 | +0.58 |
| O9 | 1 | 0.656 0.766 0.985 | 6 | 6.016 | -0.016 | 16.81 | 1.59 | -0.57 |
| O10 | 1 | 0.488 0.542 0.846 | 6 | 7.227 | -1.227 | 15.80 | 1.56 | 0.00 |
| O11 | 1 | 0.751 0.799 0.803 | 6 | 7.233 | -1.233 | 16.51 | 1.58 | 0.00 |
| O12 | 1 | 0.680 0.494 0.689 | 6 | 7.235 | -1.235 | 15.22 | 1.54 | 0.00 |
| O13 | 1 | 0.453 0.740 0.643 | 6 | 7.160 | -1.160 | 13.60 | 1.48 | 0.00 |
| O14 | 1 | 0.424 0.008 0.523 | 6 | 7.210 | -1.210 | 15.76 | 1.56 | 0.00 |
| O15 | 1 | 0.644 0.721 0.483 | 6 | 7.233 | -1.233 | 20.20 | 1.69 | 0.00 |
| O16 | 1 | 0.762 0.067 0.035 | 6 | 6.049 | -0.049 | 16.66 | 1.58 | +0.56 |
| O17 | 1 | 0.800 0.039 0.105 | 6 | 5.993 | +0.007 | 20.42 | 1.70 | +0.59 |
| O18 | 1 | 0.848 0.370 0.017 | 6 | 6.073 | -0.073 | 17.27 | 1.60 | +0.55 |
| O19 | 1 | 0.973 0.064 0.844 | 6 | 7.149 | -1.149 | 17.49 | 1.61 | 0.00 |
| O20 | 1 | 0.240 0.275 0.807 | 6 | 7.126 | -1.126 | 14.02 | 1.50 | 0.00 |
| O21 | 1 | 0.221 0.990 0.690 | 6 | 7.107 | -1.107 | 14.35 | 1.51 | 0.00 |
| O22 | 1 | 0.933 0.231 0.663 | 6 | 7.194 | -1.194 | 14.43 | 1.51 | 0.00 |
| O23 | 1 | 0.937 0.484 0.553 | 6 | 7.230 | -1.230 | 17.23 | 1.60 | 0.00 |
| O24 | 1 | 0.188 0.228 0.490 | 6 | 7.249 | -1.249 | 18.86 | 1.65 | 0.00 |
| O25 | 1 | 0.282 0.531 0.028 | 6 | 6.078 | -0.078 | 17.58 | 1.61 | +0.54 |
| O26 | 1 | 0.450 0.486 0.033 | 6 | 6.103 | -0.103 | 17.11 | 1.60 | +0.52 |
| O27 | 1 | 0.762 0.670 0.985 | 6 | 6.053 | -0.053 | 15.82 | 1.56 | -0.56 |
| O28 | 1 | 0.920 0.461 0.841 | 6 | 7.209 | -1.209 | 16.35 | 1.57 | +0.02 |
| O29 | 1 | 0.203 0.789 0.789 | 6 | 7.118 | -1.118 | 14.53 | 1.51 | +0.02 |
| O30 | 1 | 0.192 0.507 0.706 | 6 | 7.179 | -1.179 | 14.76 | 1.52 | 0.00 |
| O31 | 1 | 0.933 0.747 0.630 | 6 | 7.165 | -1.165 | 13.79 | 1.49 | 0.00 |
| O32 | 1 | 0.926 0.000 0.539 | 6 | 7.152 | -1.152 | 16.55 | 1.58 | 0.00 |
| O33 | 1 | 0.188 0.729 0.493 | 6 | 7.250 | -1.250 | 18.71 | 1.65 | 0.00 |
| O34 | 1 | 0.070 0.877 0.975 | 6 | 6.068 | -0.068 | 16.21 | 1.57 | -0.55 |
| O35 | 1 | 0.198 0.953 0.008 | 6 | 6.030 | -0.030 | 17.69 | 1.62 | -0.57 |
| O36 | 1 | 0.806 0.356 0.088 | 6 | 6.007 | -0.007 | 17.14 | 1.60 | +0.58 |

For an error bar the charges were found again in r²SCAN with lighter settings: 500 eV, a 2×1×1 mesh, a grid of 96×144×240 points and no rVV10.

```
* Integrated atomic properties
# Integrable properties 1 to 4
# Id   cp   ncp   Name  Z   mult     Volume            Pop             Lap          electrons
  1    1    1      Li   3   --   2.00244267E+01  2.11258877E+00  5.52062451E-02  2.11336450E+00
  2    2    2      Li   3   --   2.00784524E+01  2.11560365E+00  3.56078536E-01  2.11568170E+00
  3    3    3      Li   3   --   2.20510237E+01  2.10444114E+00  3.52025694E-03  2.10420328E+00
  4    4    4      Li   3   --   2.06706402E+01  2.11106569E+00 -5.96832776E-02  2.11201713E+00
  5    5    5      Li   3   --   2.20312600E+01  2.10609104E+00 -2.28133751E-02  2.10723530E+00
  6    6    6      Li   3   --   2.40439533E+01  2.09961412E+00 -4.71764939E-01  2.09870537E+00
  7    7    7      Li   3   --   2.30860554E+01  2.09998475E+00  1.26239045E-03  2.09969046E+00
  8    8    8      Li   3   --   2.28840464E+01  2.09931588E+00 -6.12358448E-02  2.09852237E+00
  9    9    9      O    8   --   1.15473312E+02  9.16308043E+00  9.36326492E-01  7.17645029E+00
  10   10   10     O    8   --   9.84259332E+01  9.19243294E+00 -2.69004903E-01  7.16994055E+00
  11   11   11     O    8   --   9.59271656E+01  9.06390419E+00 -1.71369216E+00  7.12151738E+00
  12   12   12     O    8   --   9.32013742E+01  9.11584359E+00 -3.81809302E-01  7.15444809E+00
  13   13   13     O    8   --   1.05177942E+02  9.18499388E+00  2.73646758E-01  7.21524762E+00
  14   14   14     O    8   --   1.20860725E+02  9.21878795E+00  1.07719720E+00  7.25312764E+00
  15   15   15     O    8   --   1.19087137E+02  7.98618951E+00  2.12164456E-01  6.02105871E+00
  16   16   16     O    8   --   1.32742850E+02  8.06675068E+00 -8.72718195E-02  6.01284040E+00
  17   17   17     O    8   --   1.14032174E+02  8.02118778E+00 -8.53856163E-02  6.01444908E+00
  18   18   18     O    8   --   1.06252091E+02  9.35523937E+00  4.21579160E+00  7.22592335E+00
  19   19   19     O    8   --   1.11243918E+02  9.33442301E+00 -8.21250594E-02  7.23403237E+00
  20   20   20     O    8   --   1.02892033E+02  9.23329091E+00  2.46964957E-01  7.23651533E+00
  21   21   21     O    8   --   9.17870019E+01  9.10712903E+00 -2.40869717E+00  7.16011804E+00
  22   22   22     O    8   --   1.06009733E+02  9.19923646E+00  1.53959658E+00  7.21021562E+00
  23   23   23     O    8   --   1.35538135E+02  9.31072520E+00 -1.03650027E-01  7.23294376E+00
  24   24   24     O    8   --   1.12708636E+02  8.02289204E+00 -4.80388745E-02  6.05045999E+00
  25   25   25     O    8   --   1.37720698E+02  7.97554711E+00  1.88611628E-02  5.99244245E+00
  26   26   26     O    8   --   1.16762546E+02  8.04651098E+00  1.00027184E-01  6.07295615E+00
  27   27   27     O    8   --   1.17936932E+02  9.12033996E+00 -2.36189097E+00  7.14804718E+00
  28   28   28     O    8   --   9.42333200E+01  9.10862821E+00  2.04990061E+00  7.12305062E+00
  29   29   29     O    8   --   9.67834390E+01  9.08329629E+00  4.19790989E+00  7.10747724E+00
  30   30   30     O    8   --   9.74784127E+01  9.17266089E+00 -1.65945506E+00  7.19528473E+00
  31   31   31     O    8   --   1.16064111E+02  9.23537602E+00  9.45060417E-01  7.22975102E+00
  32   32   32     O    8   --   1.26556211E+02  9.24822704E+00 -1.10435794E+00  7.24902563E+00
  33   33   33     O    8   --   1.18877595E+02  8.06201562E+00 -1.67036987E-01  6.07991707E+00
  34   34   34     O    8   --   1.14595574E+02  8.18871554E+00 -1.15987675E-01  6.10343175E+00
  35   35   35     O    8   --   1.06788633E+02  8.01834142E+00 -4.82291461E-02  6.05161059E+00
  36   36   36     O    8   --   1.09885343E+02  9.17062147E+00 -9.58518192E-02  7.20368373E+00
  37   37   37     O    8   --   9.78347563E+01  9.06341676E+00 -1.61949991E-01  7.11566049E+00
  38   38   38     O    8   --   9.98228702E+01  9.14940684E+00 -1.88193809E-01  7.18201478E+00
  39   39   39     O    8   --   9.30196200E+01  9.11041012E+00 -7.19061293E-02  7.16495001E+00
  40   40   40     O    8   --   1.11612427E+02  9.21417308E+00 -5.22393033E-01  7.15283492E+00
  41   41   41     O    8   --   1.25670392E+02  9.35034990E+00 -9.77979103E-01  7.24998751E+00
  42   42   42     O    8   --   1.08987947E+02  8.06743227E+00  1.61714949E-01  6.06644554E+00
  43   43   43     O    8   --   1.19721116E+02  8.13666929E+00 -5.72777422E-01  6.02994250E+00
  44   44   44     O    8   --   1.16047756E+02  7.99995244E+00 -1.16348281E-01  6.00682729E+00
  45   45   45     Xe   54  --   3.97304976E+02  5.23133783E+01  2.32247549E-01  7.97885978E+00
  46   46   46     Xe   54  --   4.02555886E+02  5.14996491E+01  6.23794254E-02  7.99319405E+00
  47   47   47     Xe   54  --   3.94379715E+02  5.17052060E+01  8.25411419E-02  7.99535829E+00
  48   48   48     Xe   54  --   4.06143694E+02  5.28956647E+01 -8.01142187E-01  7.98663685E+00
  49   49   49     Pb   82  --   9.57808479E+01  7.70156199E+01  1.23318708E-01  1.39027965E+01
  50   50   50     Pb   82  --   9.69699128E+01  8.25775925E+01  4.43318379E-02  1.39126556E+01
  51   51   51     Pb   82  --   1.12354508E+02  8.69748121E+01  3.09033431E+00  1.40060561E+01
  52   52   52     Pb   82  --   9.90504531E+01  1.06475189E+02 -4.48882061E+00  1.38857717E+01
  53   53   53     Pb   82  --   9.83546085E+01  7.42304804E+01 -3.08545666E-02  1.39327881E+01
  54   54   54     Pb   82  --   2.60161303E+02  7.46227029E+01 -4.18220852E-01  1.47879385E+01
  55   55   55     Pb   82  --   2.35468576E+02  7.43929533E+01  6.23114185E-01  1.47719670E+01
  56   56   56     Pb   82  --   9.84588355E+01  9.17087282E+01 -2.05177499E+00  1.39232856E+01
  57   57   57     Pb   82  --   2.00635738E+02  7.35229644E+01  4.00297679E-01  1.46856424E+01
  58   58   58     Pb   82  --   9.51273690E+01  7.35164934E+01  1.66201994E+00  1.38984800E+01
  59   59   59     Pb   82  --   9.73857309E+01  7.84703104E+01 -5.95171566E-01  1.39286098E+01
  60   60   60     Pb   82  --   1.67599276E+02  7.94941643E+01 -3.66299949E-01  1.45459137E+01
------------------------------------------------------------------------------------------------
  Sum                            7.42036115E+03  1.51536281E+03 -2.95486413E-11  4.64000004E+02
```

critic2 took 11.0 s, reading the grids included, with 16 threads (AMD EPYC).

Then they were found with those settings in the hybrid HSE06.

```
       N       E                     dE             d eps       ncg     rms          rms(c)
DAV:   1    -0.387008630470E+03   -0.38701E+03   -0.29594E+01  2728   0.669E+01    0.573E+00
DAV:   2    -0.386994535816E+03    0.14095E-01   -0.28102E+00  3456   0.107E+01    0.479E+00
DAV:   3    -0.386737590846E+03    0.25694E+00   -0.43493E-01  3296   0.747E+00    0.341E+00
DAV:   4    -0.386642945904E+03    0.94645E-01   -0.20389E-01  3384   0.474E+00    0.240E+00
DAV:   5    -0.386604984845E+03    0.37961E-01   -0.63943E-02  3160   0.259E+00    0.172E+00
DAV:   6    -0.386587899838E+03    0.17085E-01   -0.24287E-02  2560   0.146E+00    0.124E+00
DAV:   7    -0.386580062682E+03    0.78372E-02   -0.15810E-02  2560   0.895E-01    0.912E-01
DAV:   8    -0.386575992953E+03    0.40697E-02   -0.59901E-03  1816   0.576E-01    0.680E-01
DAV:   9    -0.386573478071E+03    0.25149E-02   -0.43752E-03  1648   0.382E-01    0.509E-01
DAV:  10    -0.386571787272E+03    0.16908E-02   -0.22829E-03  1376   0.292E-01    0.379E-01
DAV:  11    -0.386570549938E+03    0.12373E-02   -0.16798E-03  1256   0.231E-01    0.281E-01
DAV:  12    -0.386569625922E+03    0.92402E-03   -0.15695E-03  1224   0.220E-01    0.211E-01
DAV:  13    -0.386568919632E+03    0.70629E-03   -0.13642E-03  1200   0.209E-01    0.158E-01
DAV:  14    -0.386568377994E+03    0.54164E-03   -0.10587E-03  1128   0.192E-01
   1 F= -.38656838E+03 E0= -.38656838E+03  d E =-.359353E-28  mag=     4.0000
```

```
* Integrated atomic properties
# Integrable properties 1 to 4
# Id   cp   ncp   Name  Z   mult     Volume            Pop             Lap          electrons
  1    1    1      Li   3   --   2.02037834E+01  2.11638415E+00  4.90211274E-02  2.11658124E+00
  2    2    2      Li   3   --   2.02600188E+01  2.11954175E+00  3.62706836E-01  2.11906990E+00
  3    3    3      Li   3   --   2.23147127E+01  2.10890867E+00  3.83679114E-03  2.10855770E+00
  4    4    4      Li   3   --   2.08589582E+01  2.11497362E+00 -2.19101720E-01  2.11533827E+00
  5    5    5      Li   3   --   2.22372809E+01  2.10987927E+00 -8.19053236E-03  2.11052183E+00
  6    6    6      Li   3   --   2.42846334E+01  2.10326223E+00 -5.52536882E-01  2.10177517E+00
  7    7    7      Li   3   --   2.33470226E+01  2.10400837E+00 -6.16489638E-06  2.10354189E+00
  8    8    8      Li   3   --   2.30803483E+01  2.10277695E+00 -5.88050819E-02  2.10134056E+00
  9    9    9      O    8   --   1.16479506E+02  9.18915184E+00  1.05191497E+00  7.20187486E+00
  10   10   10     O    8   --   9.97625848E+01  9.22686049E+00  7.96904908E-02  7.20288463E+00
  11   11   11     O    8   --   9.70420490E+01  9.09074976E+00 -1.92286365E+00  7.14598169E+00
  12   12   12     O    8   --   9.41586144E+01  9.14148766E+00 -4.12687504E-01  7.17788189E+00
  13   13   13     O    8   --   1.06225616E+02  9.21062442E+00  2.93223132E-01  7.23831465E+00
  14   14   14     O    8   --   1.21695931E+02  9.23882889E+00  1.23386800E+00  7.27099220E+00
  15   15   15     O    8   --   1.19262968E+02  7.98438914E+00  1.66059859E-01  6.02169879E+00
  16   16   16     O    8   --   1.33122015E+02  8.06457151E+00 -1.03645709E-01  6.01359887E+00
  17   17   17     O    8   --   1.13919625E+02  8.00883528E+00 -7.72109853E-02  6.00471228E+00
  18   18   18     O    8   --   1.07265058E+02  9.38970131E+00  5.11709834E+00  7.25961736E+00
  19   19   19     O    8   --   1.11941957E+02  9.35503558E+00 -1.29436373E-01  7.25316348E+00
  20   20   20     O    8   --   1.03513100E+02  9.25094822E+00  1.70896854E-01  7.25165307E+00
  21   21   21     O    8   --   9.27022869E+01  9.13305780E+00 -3.50563144E+00  7.18363643E+00
  22   22   22     O    8   --   1.07011322E+02  9.22318496E+00  1.61488925E+00  7.23216861E+00
  23   23   23     O    8   --   1.36568407E+02  9.33211730E+00 -1.91834499E-01  7.25205336E+00
  24   24   24     O    8   --   1.12812786E+02  8.01511160E+00 -4.60446638E-02  6.04645532E+00
  25   25   25     O    8   --   1.38233475E+02  7.97137744E+00 -2.17216856E-02  5.99201870E+00
  26   26   26     O    8   --   1.16219501E+02  8.01858059E+00  1.83178105E-01  6.05015639E+00
  27   27   27     O    8   --   1.19194125E+02  9.14928481E+00 -2.68885619E+00  7.17591293E+00
  28   28   28     O    8   --   9.54324936E+01  9.13887021E+00  1.80042179E+00  7.15159698E+00
  29   29   29     O    8   --   9.78325093E+01  9.10780541E+00  3.58158760E+00  7.13003506E+00
  30   30   30     O    8   --   9.85919219E+01  9.19838374E+00 -1.21688724E+00  7.21876663E+00
  31   31   31     O    8   --   1.16799148E+02  9.25613135E+00  9.77502140E-01  7.24777799E+00
  32   32   32     O    8   --   1.27416438E+02  9.26794224E+00 -1.73378729E+00  7.26660427E+00
  33   33   33     O    8   --   1.18102343E+02  8.03343670E+00 -1.10102374E-01  6.05189393E+00
  34   34   34     O    8   --   1.13991114E+02  8.16555893E+00 -1.45300721E-01  6.08033074E+00
  35   35   35     O    8   --   1.06602167E+02  8.00807905E+00 -5.28051517E-03  6.04396329E+00
  36   36   36     O    8   --   1.11239739E+02  9.21281309E+00  5.27912708E-01  7.24588125E+00
  37   37   37     O    8   --   9.90180220E+01  9.09514594E+00 -3.24334854E-01  7.14592398E+00
  38   38   38     O    8   --   1.00823137E+02  9.17118027E+00 -2.96876252E-01  7.20147369E+00
  39   39   39     O    8   --   9.39664844E+01  9.13576913E+00 -7.63628714E-02  7.18772623E+00
  40   40   40     O    8   --   1.12453479E+02  9.23572328E+00 -4.82419835E-01  7.17201427E+00
  41   41   41     O    8   --   1.26549315E+02  9.37067228E+00 -9.43778692E-01  7.26817851E+00
  42   42   42     O    8   --   1.08604574E+02  8.04973862E+00  1.42990550E-01  6.05127718E+00
  43   43   43     O    8   --   1.19605259E+02  8.12450435E+00 -5.90135049E-01  6.02005910E+00
  44   44   44     O    8   --   1.15483374E+02  7.97970696E+00 -8.34362835E-02  5.99074152E+00
  45   45   45     Xe   54  --   3.96685809E+02  5.23146239E+01  2.61852719E-01  7.98508010E+00
  46   46   46     Xe   54  --   4.03001248E+02  5.15003842E+01  6.29521407E-02  7.99825059E+00
  47   47   47     Xe   54  --   3.94579826E+02  5.17066836E+01  4.15799428E-02  7.99769954E+00
  48   48   48     Xe   54  --   4.05853335E+02  5.28973769E+01 -8.11554464E-01  7.99758834E+00
  49   49   49     Pb   82  --   9.37006988E+01  7.69667997E+01  8.53644969E-02  1.38538116E+01
  50   50   50     Pb   82  --   9.48124951E+01  8.25285466E+01  1.75095242E-01  1.38632071E+01
  51   51   51     Pb   82  --   1.09710011E+02  8.69247539E+01  2.60032124E+00  1.39570757E+01
  52   52   52     Pb   82  --   9.68065242E+01  1.06426344E+02 -4.44137018E+00  1.38374777E+01
  53   53   53     Pb   82  --   9.61350996E+01  7.41821550E+01 -4.21237928E-02  1.38832728E+01
  54   54   54     Pb   82  --   2.58360431E+02  7.45917027E+01 -4.11805782E-01  1.47553266E+01
  55   55   55     Pb   82  --   2.33651966E+02  7.43599310E+01  6.79500432E-01  1.47375803E+01
  56   56   56     Pb   82  --   9.62892362E+01  9.16588203E+01 -1.07304650E+00  1.38734035E+01
  57   57   57     Pb   82  --   1.99498311E+02  7.35023311E+01  2.66346792E-01  1.46655047E+01
  58   58   58     Pb   82  --   9.30902955E+01  7.34681135E+01  1.69066540E+00  1.38494337E+01
  59   59   59     Pb   82  --   9.52175930E+01  7.84187443E+01 -1.89242214E-01  1.38762388E+01
  60   60   60     Pb   82  --   1.66739067E+02  7.94899146E+01 -3.04058958E-01  1.45433055E+01
------------------------------------------------------------------------------------------------
  Sum                            7.42036115E+03  1.51536232E+03  1.65029657E-11  4.64000003E+02
```
